# Thermal conductivity of the lattice: SrMnAg2I8, polymorph S19

The DFT runs are in VASP (r²SCAN+rVV10).

The nominal charges in SrMnAg2I8 are Sr +2, Mn +4, Ag +1 and I -1.

Thermal conductivity of the lattice of polymorph S19, from three-phonon and isotope scattering in the learned potential (phono3py, relaxation times, with the terms between branches)
| T (K) | Mean over directions (W/(m K)) | Share from coherence between branches |
| --- | --- | --- |
| 100 | 0.303 | 43% |
| 200 | 0.246 | 65% |
| 300 | 0.228 | 74% |
| 600 | 0.212 | 86% |
| 900 | 0.204 | 90% |

At 300 K, in W/(m K)
| Mean | Error bar | Along a | Along b | Along c | Mean with 30 nm grains |
| --- | --- | --- | --- | --- | --- |
| 0.228 | ±0.010 | 0.144 | 0.271 | 0.275 | 0.225 |

Sources of the error bar of S19, added in quadrature
| Source | Arithmetic | Change (W/(m K)) |
| --- | --- | --- |
| Mesh | 0.230 − 0.228 | 0.002 |
| Range of the constants | 0.224 − 0.230 | −0.006 |
| The potential against DFT, in the particle part | 0.058 × (1.02²/0.98^3.5 − 1) | 0.007 |
| The potential against DFT, in the coherence | 0.170 × (1/√0.98 − 1) | 0.002 |

Diffusivity κ/C and effusivity √(κC) of S19, from the mean conductivity and the harmonic heat capacity
| T (K) | κ (W/(m K)) | C (MJ/(m³ K)) | Diffusivity (mm²/s) | Effusivity (W √s/(m² K)) |
| --- | --- | --- | --- | --- |
| 100 | 0.303 | 1.02 | 0.298 | 550 |
| 300 | 0.228 | 1.14 | 0.200 | 510 |
| 600 | 0.212 | 1.16 | 0.183 | 490 |

The modes of S19 at 300 K, with medians weighted by the heat carried as particles
| Median frequency (THz) | Speed (km/s) | Lifetime (ps) | Mean free path (nm) |
| --- | --- | --- | --- |
| 0.8 | 0.77 | 1.3 | 1.1 |

Anharmonicity of S19
| T (K) | Width ÷ frequency, capped at 100%, mean by heat capacity | Heat capacity in overdamped modes | Anharmonic share of the rms force |
| --- | --- | --- | --- |
| 100 | 5.6% | 0.0% | 27% |
| 300 | 16.7% | 0.0% | 50% |
| 600 | 33.1% | 0.8% | 63% |

The potential's forces over r²SCAN+rVV10's (with parallel spins, and U = 1.80 eV on Mn, from the calculation of U), in a shaken cell of S19
| Part | Ratio | Rms miss |
| --- | --- | --- |
| Harmonic | 0.98 | 4% |
| Anharmonic | 1.02 | 6% |

Limits and warnings
The bar is the mean's alone, and covers the mesh and the range of the third-order constants, and the potential's difference from DFT. It doesn't cover the harmonic supercell's size, four-phonon scattering, the shift of frequencies with temperature or defects, which may matter more.
A screw axis or glide plane pairs bands on the zone's faces. Where the mesh has points there, their heat can be counted as coherence, so that share may be too high and the particle part too low. The total is hardly affected, but the figures for grains and free paths rest on the particle part.
In S19 the modes' widths at 300 K average 17% of their frequencies, counting none as over 100%, and modes wider than their frequency hold 0.0% of the heat capacity. The theory takes the widths to be small, so the value is far rougher than its bar.
With the force constants interpolated between the supercell's own wave vectors, S19 has imaginary modes down to 0.35i THz, which are left out of any sum that meets them. At q = (−3/10, 1/5, 1/10) in the conventional cell's reciprocal axes, interpolation gives 0.35i THz, and a supercell that holds that wave vector gives 0.38 THz. So that mode is an artefact of the interpolation. False softness tends to overstate the atoms' thermal motion, and makes other values that hang on the lowest modes less sure.
The potential has no spins, so magnetic order, its heat capacity and its coupling to the lattice are left out.
In S19 50% of the rms force at 300 K isn't harmonic, so its values at that temperature and above are rough.
No separate long-range electric term is added to the phonons, so the splitting of longitudinal from transverse optical modes is missing at Γ and rough near it.
The values are for a perfect crystal, and assume that the phase survives at each temperature.

Wall time and hardware
The test of anharmonicity, the third-order constants and phono3py's three runs, in the learned potential, for S19 (24 atoms in the cell): 482 s on one H100 and 20 CPU cores, both shared with up to five other calculations.
Three self-consistent points with forces in r²SCAN+rVV10 (VASP, without symmetry), for S19 (24 atoms in the cell): 45 min on 16 CPU cores.


